# Molecular dynamics: survival, melting and thermal motion: Os5Pd3, polymorph S7

Os5Pd3 is treated as an alloy, with no charges.

Heating polymorph S7 at 20 K/ps and zero pressure in the learned potential (480 atoms, classical nuclei, and no surface, so a crystal superheats); ± is the standard error over runs, or half the step between readings if larger
run   mean order stays under 0.25 (K)  all atoms flow (K)  run ended (K)
1     3064                             3620                3780, flowing
2     2825                             3700                3819, the run's limit
3     3819                             3780                3819, the run's limit
mean  3236 ± 300                       3700 ± 46

The melt less the crystal, both at 2270 K; ± is from five blocks of 8 ps in all, doubled for their correlation, and leaves out slower swings of the melt, which may not have settled in so short a run
enthalpy, the heat of melting (meV/atom)  397 ± 17
change of volume (Å³/atom)                0.99 ± 0.05

A slab of the crystal beside its melt, which began as a third of the box, 40 ps at each temperature after 4 ps of settling; the rise is between the run's first and last 6 ps, so it misses what melted sooner and can be small where the slab has gone; ± is from the enthalpy's scatter, allowing for its correlation; only growth shows that a run is below the melting point, since a slab can stand this long above it
T (K)  enthalpy's rise (% of the heat of melting)  slab's atoms still in place, steadiest element (%)  melt on the lattice (%)
1830   -13 ± 1                                     100                                                 4 to 3
2060   -9 ± 1                                      17                                                  4 to 3
2280   -9 ± 1                                      20                                                  5 to 4
2510   -5 ± 2                                      1                                                   5 to 4
2740   2 ± 2                                       0                                                   2 to 4
2970   2 ± 3                                       0                                                   3 to 5

Fixed temperatures, 50 ps each; ± is from five blocks; the enthalpy is from the crystal at rest; order is 1 at rest, and falls to 0 in a liquid but also where whole layers slide or groups turn; moves are over the last 40 ps, after settling; relaxed is the last frame at 0 K against the start
T set (K)  found (K)  enthalpy (meV/atom)  V (Å³/atom)     mean order  elements' order  atoms beyond 2 Å, 6 Å (%)  relaxed (meV/atom)
300        300        78.1 ± 0.6           14.338 ± 0.002  0.99        0.98 to 0.99     0, 0                       0.0
700        709        186.7 ± 1.1          14.466 ± 0.004  0.97        0.96 to 0.98     0, 0                       0.0
1100       1091       290.6 ± 1.3          14.601 ± 0.006  0.94        0.92 to 0.96     0, 0                       0.0
1500       1515       409.1 ± 1.7          14.767 ± 0.004  0.91        0.87 to 0.94     0, 0                       0.0
1900       1911       520.5 ± 1.3          14.916 ± 0.004  0.70        0.57 to 0.77     0, 0                       -3.3

Straight lines through the runs set at 300, 700, 1100 and 1500 K, against the temperatures found
volume expansion (10⁻⁶/K)  24 ± 1
heat capacity (k/atom)     3.16 ± 0.03

Motion with no defects put in: the thermal factor B at 300 K, which is 8π² times an atom's variance along one direction, among those that kept to one site; and the moves from start to end of 40 ps at 1900 K; D is an upper limit where under two atoms went 6 Å
element  B (Å²)       atoms in B  atoms beyond 2 Å  beyond 6 Å  D (cm²/s)
Pd       0.36 ± 0.01  180         0 of 180          0           not resolved
Os       0.16 ± 0.01  300         0 of 300          0           not resolved

Wall time and hardware
Molecular dynamics (heating, beside the melt, fixed temperatures) in the learned potential, 480 to 1440 atoms, 378023 configurations: 2829 s on one NVIDIA H100 shared with up to 1 other run
